# Searches of neighbouring compositions: K2CrPdO5

DFT here is VASP in r²SCAN+rVV10. “The potential” is a learned interatomic potential.

K2Cr2PdO8, as DFT relaxed it:
P21/m; a 7.646, b 6.163, c 9.141, α 90.0, β 114.6, γ 90.0
K 2e 0.982 0.250 0.748
K 2e 0.408 0.250 0.583
Cr 2e 0.238 0.250 0.171
Cr 2e 0.787 0.250 0.327
Pd 2b 0.500 0.000 0.000
O 4f 0.724 0.024 0.213
O 2e 0.678 0.250 0.445
O 2e 0.015 0.250 0.436
O 4f 0.295 0.036 0.282
O 2e 0.012 0.250 0.058
O 2e 0.369 0.250 0.049
K has 8 or 10 O at 2.68–3.14 Å; Cr has 4 O at 1.60–1.78 Å; Pd has 4 O at 1.99 Å.

The relaxation of K2Cr2PdO8 on the coarser k-mesh, printed by the script:
step   energy/eV  volume/Å³  force/(eV/Å)  pressure/GPa  cycles
   1  -280.24526    395.881        0.4689        -1.497      14
   2  -280.24782     388.01        0.4584        -0.798      14
   3  -280.28296    391.579         0.033         0.013      14

VASP's OSZICAR for K2Cr2PdO8, on the final 4×4×3 k-mesh:
       N       E                     dE             d eps       ncg     rms          rms(c)
DAV:   1    -0.281620626638E+03   -0.28162E+03   -0.57301E+00 11112   0.411E+01    0.101E+01
DAV:   2    -0.284800103840E+03   -0.31795E+01   -0.67488E+00 10904   0.742E+01    0.209E+01
DAV:   3    -0.280256570816E+03    0.45435E+01   -0.29351E+00 10696   0.590E+01    0.214E+00
DAV:   4    -0.280294548762E+03   -0.37978E-01   -0.56010E-01 11688   0.531E+00    0.147E+00
DAV:   5    -0.280291938876E+03    0.26099E-02   -0.31994E-02 11648   0.280E+00    0.779E-01
DAV:   6    -0.280293913406E+03   -0.19745E-02   -0.96554E-03 11312   0.269E+00    0.658E-01
DAV:   7    -0.280290429576E+03    0.34838E-02   -0.40096E-03 11744   0.172E+00    0.171E-01
DAV:   8    -0.280290343375E+03    0.86201E-04   -0.81896E-04 11552   0.546E-01    0.929E-02
DAV:   9    -0.280290345238E+03   -0.18628E-05   -0.15929E-04 10120   0.138E-01    0.440E-02
DAV:  10    -0.280290321915E+03    0.23322E-04   -0.12455E-05  5696   0.113E-01    0.103E-02
DAV:  11    -0.280290322433E+03   -0.51769E-06   -0.82688E-06  4552   0.387E-02
   1 F= -.28029032E+03 E0= -.28029032E+03  d E =-.536627E-13

K4CrPdO6, as DFT relaxed it:
P-1; a 6.676, b 9.347, c 13.962, α 92.2, β 100.2, γ 97.3
K 2i 0.282 0.824 0.235
K 2i 0.855 0.069 0.228
K 2i 0.359 0.139 0.087
K 2i 0.238 0.980 0.549
K 2i 0.641 0.380 0.241
K 2i 0.096 0.436 0.138
K 2i 0.780 0.698 0.117
K 2i 0.734 0.465 0.565
Cr 2i 0.341 0.161 0.356
Cr 2i 0.822 0.685 0.363
Pd 2i 0.897 0.138 0.009
Pd 2i 0.348 0.612 0.994
O 2i 0.475 0.208 0.465
O 2i 0.442 0.453 0.081
O 2i 0.642 0.560 0.387
O 2i 0.497 0.103 0.286
O 2i 0.748 0.240 0.100
O 2i 0.837 0.976 0.638
O 2i 0.713 0.813 0.304
O 2i 0.952 0.957 0.083
O 2i 0.236 0.296 0.304
O 2i 0.960 0.608 0.292
O 2i 0.139 0.684 0.065
O 2i 0.028 0.252 0.534
K has 5 to 8 O at 2.46–3.13 Å; Cr has 4 O at 1.64–1.67 Å; Pd has 4 O at 2.01–2.06 Å.

The relaxation of K4CrPdO6 on the coarser k-mesh, printed by the script:
step   energy/eV  volume/Å³  force/(eV/Å)  pressure/GPa  cycles
   1  -503.05001    861.763        0.3363        -0.555      26
   2  -503.05036    861.763        0.3352        -0.558      49
   3  -503.05454    844.633        0.3323         0.122      17
   4  -503.09284    847.896        0.1613         0.174      33
   5  -503.08682    853.705        0.1631        -0.088      17
   6  -503.12138    850.874        0.0962        -0.118      16
   7  -503.12218    849.231        0.1251        -0.028      17
   8  -503.12716    848.945        0.0268         0.001      18

VASP's OSZICAR for K4CrPdO6, on the final 5×4×3 k-mesh:
       N       E                     dE             d eps       ncg     rms          rms(c)
DAV:   1    -0.519489933561E+03   -0.51949E+03   -0.45496E+01 31035   0.629E+01    0.246E+01
DAV:   2    -0.520844300616E+03   -0.13544E+01   -0.39272E+01 30195   0.707E+01    0.421E+01
DAV:   3    -0.505202720720E+03    0.15642E+02   -0.31179E+01 29850   0.680E+01    0.846E+00
DAV:   4    -0.503713244486E+03    0.14895E+01   -0.56842E+00 31200   0.127E+01    0.381E+00
DAV:   5    -0.503392981825E+03    0.32026E+00   -0.10714E+00 31980   0.594E+00    0.242E+00
DAV:   6    -0.503447359787E+03   -0.54378E-01   -0.34511E-01 31080   0.451E+00    0.310E+00
DAV:   7    -0.503247369989E+03    0.19999E+00   -0.12627E-01 29850   0.314E+00    0.141E+00
DAV:   8    -0.503249757386E+03   -0.23874E-02   -0.10065E-01 30615   0.239E+00    0.483E+00
DAV:   9    -0.503272006138E+03   -0.22249E-01   -0.10573E+00 31755   0.516E+00    0.180E+00
DAV:  10    -0.503279813875E+03   -0.78077E-02   -0.14483E-01 30375   0.150E+00    0.213E+00
DAV:  11    -0.503218404661E+03    0.61409E-01   -0.21513E-02 30315   0.134E+00    0.140E+00
DAV:  12    -0.503177768832E+03    0.40636E-01   -0.56739E-02 31380   0.150E+00    0.542E-01
DAV:  13    -0.503178525546E+03   -0.75671E-03   -0.17251E-02 31530   0.627E-01    0.523E-01
DAV:  14    -0.503177684518E+03    0.84103E-03   -0.26525E-03 30825   0.382E-01    0.442E-01
DAV:  15    -0.503177796024E+03   -0.11151E-03   -0.15899E-03 29325   0.125E-01    0.440E-01
DAV:  16    -0.503175891084E+03    0.19049E-02   -0.19407E-03 29475   0.315E-01    0.560E-02
DAV:  17    -0.503176036605E+03   -0.14552E-03   -0.10081E-03 28800   0.145E-01    0.126E-01
DAV:  18    -0.503175922001E+03    0.11460E-03   -0.20680E-04 20235   0.987E-02    0.374E-02
DAV:  19    -0.503175911156E+03    0.10845E-04   -0.72164E-05 20835   0.379E-02
   1 F= -.50317591E+03 E0= -.50312759E+03  d E =-.966487E-01

K4CrPd2O7, as DFT relaxed it:
P-1; a 6.107, b 8.290, c 10.328, α 68.2, β 79.8, γ 74.4
K 2i 0.755 0.889 0.310
K 2i 0.611 0.742 0.667
K 2i 0.230 0.047 0.137
K 2i 0.190 0.488 0.810
Cr 2i 0.754 0.289 0.975
Pd 1b 0.000 0.000 0.500
Pd 1g 0.000 0.500 0.500
Pd 2i 0.344 0.678 0.482
O 2i 0.737 0.504 0.911
O 2i 0.775 0.219 0.145
O 2i 0.681 0.058 0.596
O 2i 0.991 0.194 0.904
O 2i 0.538 0.230 0.943
O 2i 0.010 0.731 0.541
O 2i 0.681 0.579 0.429
K has 4 to 7 O at 2.52–3.02 Å; Cr has 4 O at 1.64–1.65 Å; Pd has 4 O at 2.00–2.13 Å.

The relaxation of K4CrPd2O7 on the coarser k-mesh, printed by the script:
step   energy/eV  volume/Å³  force/(eV/Å)  pressure/GPa  cycles
   1  -307.51379    467.307        0.3171        -0.244      16
   2  -307.49673    458.004        0.3196         0.673      12
   3  -307.54286    465.839        0.0367         0.023      13

VASP's OSZICAR for K4CrPd2O7, on the final 4×3×3 k-mesh:
       N       E                     dE             d eps       ncg     rms          rms(c)
DAV:   1    -0.308343787310E+03   -0.30834E+03   -0.61084E+00 10532   0.249E+01    0.786E+00
DAV:   2    -0.310517854808E+03   -0.21741E+01   -0.43688E+00 11188   0.383E+01    0.243E+01
DAV:   3    -0.307498097421E+03    0.30198E+01   -0.10881E+01 10724   0.299E+01    0.289E+00
DAV:   4    -0.307583658254E+03   -0.85561E-01   -0.49524E-01 11252   0.610E+00    0.195E+00
DAV:   5    -0.307548734167E+03    0.34924E-01   -0.13240E-01 11708   0.281E+00    0.923E-01
DAV:   6    -0.307541966184E+03    0.67680E-02   -0.14888E-02 11636   0.121E+00    0.586E-01
DAV:   7    -0.307536786319E+03    0.51799E-02   -0.53307E-03 11836   0.645E-01    0.363E-01
DAV:   8    -0.307533264814E+03    0.35215E-02   -0.31244E-03 10836   0.529E-01    0.210E-01
DAV:   9    -0.307531873529E+03    0.13913E-02   -0.13005E-03 10876   0.282E-01    0.174E-01
DAV:  10    -0.307530514616E+03    0.13589E-02   -0.85427E-04 11036   0.249E-01    0.118E-01
DAV:  11    -0.307529930006E+03    0.58461E-03   -0.82716E-04 10300   0.186E-01    0.786E-02
DAV:  12    -0.307529558352E+03    0.37165E-03   -0.39285E-04 10676   0.204E-01    0.294E-02
DAV:  13    -0.307529515737E+03    0.42615E-04   -0.33687E-04 10452   0.105E-01    0.973E-03
DAV:  14    -0.307529515319E+03    0.41758E-06   -0.38734E-05  7132   0.462E-02
   1 F= -.30752952E+03 E0= -.30752952E+03  d E =-.157152E-29

K4Cr2PdO9, as DFT relaxed it:
P1; a 6.663, b 9.679, c 10.179, α 115.1, β 94.7, γ 109.6
K 0.146 0.124 0.411
K 0.772 0.214 0.916
K 0.321 0.360 0.167
K 0.868 0.491 0.368
K 0.510 0.836 0.351
K 0.808 0.411 0.647
K 0.462 0.569 0.909
K 0.134 0.886 0.971
Cr 0.944 0.637 0.128
Cr 0.241 0.143 0.748
Cr 0.697 0.075 0.178
Cr 0.403 0.534 0.563
Pd 0.320 0.833 0.651
Pd 0.821 0.836 0.654
O 0.067 0.529 0.160
O 0.715 0.606 0.185
O 0.933 0.108 0.130
O 0.307 0.623 0.475
O 0.621 0.674 0.713
O 0.016 0.722 0.652
O 0.577 0.180 0.138
O 0.335 0.045 0.825
O 0.175 0.279 0.878
O 0.531 0.876 0.091
O 0.750 0.143 0.361
O 0.114 0.835 0.217
O 0.023 0.001 0.599
O 0.436 0.242 0.693
O 0.477 0.396 0.441
O 0.880 0.575 0.947
O 0.207 0.439 0.619
O 0.624 0.946 0.654
K has 6 or 7 O at 2.57–3.12 Å; Cr has 4 O at 1.63–1.70 Å; Pd has 4 O at 1.94–2.03 Å.

The relaxation of K4Cr2PdO9 on the coarser k-mesh, printed by the script:
step   energy/eV  volume/Å³  force/(eV/Å)  pressure/GPa  cycles
   1  -337.80456    544.213        0.4118        -0.884      49
   2  -337.80799    533.397        0.3973        -0.364      17
   3  -337.86128    536.526        0.1551         0.349      13
   4  -337.87744    540.004        0.0849         0.216      14
   5  -337.88091    539.054        0.0375         0.155      13
   6  -337.87649    539.054         0.127         0.095      23
   7   -337.8604      549.9        0.1392        -0.472      15
   8   -337.8841    540.271        0.0289         0.001      15

VASP's OSZICAR for K4Cr2PdO9, on the final 6×4×4 k-mesh:
       N       E                     dE             d eps       ncg     rms          rms(c)
DAV:   1     0.662775773257E+04    0.66278E+04   -0.12751E+05 40740   0.189E+03
DAV:   2     0.104096975279E+04   -0.55868E+04   -0.53707E+04 56295   0.103E+03
DAV:   3    -0.308763904962E+03   -0.13497E+04   -0.12682E+04 74865   0.525E+02
DAV:   4    -0.512663826608E+03   -0.20390E+03   -0.19621E+03 74880   0.218E+02
DAV:   5    -0.536713742560E+03   -0.24050E+02   -0.22829E+02 74880   0.910E+01
DAV:   6    -0.541213577513E+03   -0.44998E+01   -0.42622E+01 74880   0.308E+01    0.975E+01
DAV:   7    -0.335010627694E+03    0.20620E+03   -0.23782E+02 67410   0.132E+02    0.512E+01
DAV:   8    -0.339182497465E+03   -0.41719E+01   -0.55754E+01 71820   0.554E+01    0.473E+01
DAV:   9    -0.338225551745E+03    0.95695E+00   -0.70577E+00 68370   0.275E+01    0.442E+01
DAV:  10    -0.338222732331E+03    0.28194E-02   -0.32914E+00 69990   0.169E+01    0.344E+01
DAV:  11    -0.339365427102E+03   -0.11427E+01   -0.95172E+00 69540   0.284E+01    0.168E+01
DAV:  12    -0.338021378438E+03    0.13440E+01   -0.28841E+00 68685   0.207E+01    0.710E+00
DAV:  13    -0.337864655045E+03    0.15672E+00   -0.49115E-01 69180   0.760E+00    0.340E+00
DAV:  14    -0.337872079484E+03   -0.74244E-02   -0.13188E-01 74445   0.302E+00    0.189E+00
DAV:  15    -0.337890056118E+03   -0.17977E-01   -0.43051E-02 71115   0.187E+00    0.102E+00
DAV:  16    -0.337896468430E+03   -0.64123E-02   -0.26176E-02 72375   0.134E+00    0.602E-01
DAV:  17    -0.337897008643E+03   -0.54021E-03   -0.45929E-03 72270   0.774E-01    0.377E-01
DAV:  18    -0.337898665637E+03   -0.16570E-02   -0.34134E-03 71835   0.502E-01    0.161E-01
DAV:  19    -0.337898994134E+03   -0.32850E-03   -0.83606E-04 71370   0.202E-01    0.919E-02
DAV:  20    -0.337899103522E+03   -0.10939E-03   -0.15876E-04 68805   0.112E-01    0.528E-02
DAV:  21    -0.337899145541E+03   -0.42019E-04   -0.69579E-05 55425   0.604E-02    0.315E-02
DAV:  22    -0.337899154937E+03   -0.93956E-05   -0.31516E-05 34050   0.431E-02
   1 F= -.33789915E+03 E0= -.33788407E+03  d E =-.301658E-01  mag=     1.0566

K2Cr2O7, as DFT relaxed it:
C2/c; a 12.817, b 7.255, c 7.354, α 90.0, β 92.1, γ 90.0
K 8f 0.355 0.647 0.640
Cr 8f 0.103 0.673 0.869
O 8f 0.057 0.808 0.021
O 8f 0.165 0.797 0.727
O 4e 0.000 0.559 0.750
O 8f 0.180 0.521 0.960
K has 8 O at 2.72–2.97 Å; Cr has 4 O at 1.60–1.77 Å.

The relaxation of K2Cr2O7 on the coarser k-mesh, printed by the script:
step   energy/eV  volume/Å³  force/(eV/Å)  pressure/GPa  cycles
   1  -224.39715    369.403        0.4135        -2.685      11
   2  -224.47043    362.064        0.4135         -2.41      12
   3  -224.58969     345.85        0.2211         -0.77      13
   4  -224.60473     340.97        0.0765        -0.092      13
   5  -224.60582    340.933         0.044         0.014      12
   6  -224.60651    341.668        0.0243         0.025      12

VASP's OSZICAR for K2Cr2O7, on the final 4×3×4 k-mesh:
       N       E                     dE             d eps       ncg     rms          rms(c)
DAV:   1    -0.226965581356E+03   -0.22697E+03   -0.55363E+00  6952   0.496E+01    0.131E+01
DAV:   2    -0.232211616475E+03   -0.52460E+01   -0.11026E+01  7232   0.989E+01    0.274E+01
DAV:   3    -0.224566899507E+03    0.76447E+01   -0.46326E+00  6608   0.782E+01    0.204E+00
DAV:   4    -0.224624456633E+03   -0.57557E-01   -0.11436E+00  7888   0.798E+00    0.151E+00
DAV:   5    -0.224606413474E+03    0.18043E-01   -0.51529E-02  7568   0.440E+00    0.422E-01
DAV:   6    -0.224606586841E+03   -0.17337E-03   -0.75559E-03  7616   0.974E-01    0.182E-01
DAV:   7    -0.224606621571E+03   -0.34730E-04   -0.69894E-04  7664   0.323E-01    0.125E-01
DAV:   8    -0.224606580750E+03    0.40821E-04   -0.13520E-04  6408   0.172E-01    0.776E-02
DAV:   9    -0.224606554351E+03    0.26399E-04   -0.10819E-05  3424   0.840E-02    0.456E-02
DAV:  10    -0.224606543521E+03    0.10830E-04   -0.41399E-05  4800   0.686E-02    0.205E-02
DAV:  11    -0.224606544508E+03   -0.98680E-06   -0.32672E-05  3704   0.393E-02
   1 F= -.22460654E+03 E0= -.22460654E+03  d E =-.559129E-40

K2PdO2, as DFT relaxed it:
Immm; a 3.123, b 6.002, c 8.407, α 90.0, β 90.0, γ 90.0
K 4j 0.000 0.500 0.176
Pd 2a 0.000 0.000 0.000
O 4h 0.500 0.222 0.000
K has 6 O at 2.72–3.03 Å; Pd has 4 O at 2.05 Å.

The relaxation of K2PdO2 on the coarser k-mesh, printed by the script:
step  energy/eV  volume/Å³  force/(eV/Å)  pressure/GPa  cycles
   1  -55.09389     80.767        0.0828        -1.328       9
   2  -55.10271     79.161        0.0902        -0.103      11
   3  -55.10364     78.787        0.0022        -0.009      10

VASP's OSZICAR for K2PdO2, on the final 8×5×5 k-mesh:
       N       E                     dE             d eps       ncg     rms          rms(c)
DAV:   1    -0.551677690599E+02   -0.55168E+02   -0.79104E-01  6632   0.117E+01    0.251E+00
DAV:   2    -0.551135950811E+02    0.54174E-01   -0.24163E-01  8288   0.977E+00    0.109E+00
DAV:   3    -0.551029629601E+02    0.10632E-01   -0.36118E-02  8240   0.357E+00    0.591E-01
DAV:   4    -0.551033784529E+02   -0.41549E-03   -0.58763E-03  8456   0.595E-01    0.382E-01
DAV:   5    -0.551033888375E+02   -0.10385E-04   -0.51047E-04  8416   0.357E-01    0.181E-01
DAV:   6    -0.551034162869E+02   -0.27449E-04   -0.93713E-05  8296   0.157E-01    0.691E-02
DAV:   7    -0.551034139873E+02    0.22996E-05   -0.20310E-05  9016   0.767E-02    0.142E-02
DAV:   8    -0.551034146210E+02   -0.63367E-06   -0.39298E-06  6000   0.161E-02
   1 F= -.55103415E+02 E0= -.55103415E+02  d E =-.169603E-20

K2CrO4, as DFT relaxed it:
Pnma; a 7.577, b 5.782, c 10.228, α 90.0, β 90.0, γ 90.0
K 4c 0.162 0.750 0.912
K 4c 0.516 0.250 0.804
Cr 4c 0.731 0.750 0.922
O 8d 0.309 0.519 0.650
O 4c 0.702 0.250 0.575
O 4c 0.515 0.750 0.916
K has 9 O at 2.67–3.19 Å; Cr has 4 O at 1.64–1.65 Å.

The relaxation of K2CrO4 on the coarser k-mesh, printed by the script:
step   energy/eV  volume/Å³  force/(eV/Å)  pressure/GPa  cycles
   1  -284.46597    473.901        0.3023        -2.339      12
   2  -284.54894    464.485        0.2957        -1.801      17
   3  -284.64552    448.529        0.0701         -0.17      12
   4  -284.64933    448.115        0.0159        -0.011      13

VASP's OSZICAR for K2CrO4, on the final 4×3×3 k-mesh:
       N       E                     dE             d eps       ncg     rms          rms(c)
DAV:   1    -0.285952289292E+03   -0.28595E+03   -0.59367E+00  6088   0.320E+01    0.967E+00
DAV:   2    -0.288373060756E+03   -0.24208E+01   -0.67119E+00  6424   0.590E+01    0.181E+01
DAV:   3    -0.284628211491E+03    0.37448E+01   -0.26744E+00  6168   0.428E+01    0.144E+00
DAV:   4    -0.284659934725E+03   -0.31723E-01   -0.45587E-01  6856   0.431E+00    0.954E-01
DAV:   5    -0.284658020035E+03    0.19147E-02   -0.27835E-02  6200   0.248E+00    0.475E-01
DAV:   6    -0.284656253518E+03    0.17665E-02   -0.42116E-03  6672   0.114E+00    0.193E-01
DAV:   7    -0.284656356548E+03   -0.10303E-03   -0.67612E-04  6104   0.230E-01    0.175E-01
DAV:   8    -0.284656395140E+03   -0.38592E-04   -0.13729E-04  5248   0.925E-02    0.675E-02
DAV:   9    -0.284656360573E+03    0.34566E-04   -0.17919E-05  3152   0.584E-02    0.592E-02
DAV:  10    -0.284656349276E+03    0.11297E-04   -0.12137E-05  2688   0.489E-02    0.458E-02
DAV:  11    -0.284656341913E+03    0.73630E-05   -0.20205E-05  2920   0.545E-02
   1 F= -.28465634E+03 E0= -.28465634E+03  d E =-.455272E-57

K2Pd3O4, as DFT relaxed it:
Immm; a 3.116, b 5.528, c 14.246, α 90.0, β 90.0, γ 90.0
K 4j 0.000 0.500 0.793
Pd 4i 0.500 0.500 0.596
Pd 2c 0.500 0.500 0.000
O 8l 0.000 0.260 0.604
K has 6 O at 2.58–3.00 Å; Pd has 4 O at 2.05–2.06 Å.

The relaxation of K2Pd3O4 on the coarser k-mesh, printed by the script:
step   energy/eV  volume/Å³  force/(eV/Å)  pressure/GPa  cycles
   1  -111.50533    126.082        0.1407        -1.686      15
   2  -111.54065    122.981        0.0755         0.043      13
   3  -111.54173    122.704        0.0028         0.056      15

VASP's OSZICAR for K2Pd3O4, on the final 8×5×3 k-mesh:
       N       E                     dE             d eps       ncg     rms          rms(c)
DAV:   1    -0.115507925378E+03   -0.11551E+03   -0.68544E+00 12336   0.492E+01    0.194E+01
DAV:   2    -0.124903625266E+03   -0.93957E+01   -0.52135E+01 12224   0.996E+01    0.235E+01
DAV:   3    -0.112848279812E+03    0.12055E+02   -0.13015E+01 12380   0.577E+01    0.106E+01
DAV:   4    -0.112135929218E+03    0.71235E+00   -0.28041E+00 12464   0.163E+01    0.565E+00
DAV:   5    -0.111722865169E+03    0.41306E+00   -0.59416E-01 13504   0.895E+00    0.322E+00
DAV:   6    -0.111680345110E+03    0.42520E-01   -0.91989E-02 13296   0.261E+00    0.265E+00
DAV:   7    -0.111662083483E+03    0.18262E-01   -0.95580E-03 11448   0.923E-01    0.244E+00
DAV:   8    -0.111545880594E+03    0.11620E+00   -0.11060E-01 12992   0.575E+00    0.145E+00
DAV:   9    -0.111543423689E+03    0.24569E-02   -0.45478E-02 13728   0.178E+00    0.838E-01
DAV:  10    -0.111542349709E+03    0.10740E-02   -0.39096E-03 14352   0.722E-01    0.571E-01
DAV:  11    -0.111542245231E+03    0.10448E-03   -0.18786E-03 11240   0.447E-01    0.842E-02
DAV:  12    -0.111542255917E+03   -0.10687E-04   -0.11467E-04 13272   0.139E-01    0.866E-02
DAV:  13    -0.111542248577E+03    0.73406E-05   -0.26156E-05  9776   0.738E-02    0.440E-02
DAV:  14    -0.111542244684E+03    0.38926E-05   -0.64449E-06  6760   0.358E-02    0.194E-02
DAV:  15    -0.111542246107E+03   -0.14229E-05   -0.84837E-06  7560   0.204E-02
   1 F= -.11154225E+03 E0= -.11154225E+03  d E =-.638833E-16

The lowest states of the two searches for K4Cr2PdO9, in the potential:
group  atoms  Å³/atom  meV/atom
P1        32    17.01       0.0
P1        32    17.11       3.4
P-1       32    17.00       9.3
P1        32    17.30      10.9
P1        32    17.61      11.7
P1        64    17.22      12.9
P1        32    17.44      51.5
P1        64    17.49      53.3
P1        64    17.10      53.9
P1        32    17.45      54.0
P1        64    17.47      54.2
P1        32    17.34      54.3

The lowest of them:
P1; a 6.690, b 9.674, c 10.185, α 107.0, β 104.9, γ 109.9
K 0.271 0.289 0.412
K 0.141 0.708 0.914
K 0.848 0.807 0.168
K 0.502 0.870 0.369
K 0.844 0.514 0.354
K 0.838 0.233 0.647
K 0.445 0.341 0.910
K 0.833 0.085 0.969
Cr 0.185 0.490 0.126
Cr 0.505 0.608 0.746
Cr 0.481 0.102 0.180
Cr 0.161 0.026 0.565
Pd 0.330 0.820 0.650
Pd 0.834 0.819 0.654
O 0.094 0.631 0.157
O 0.471 0.577 0.183
O 0.195 0.022 0.130
O 0.167 0.851 0.472
O 0.096 0.038 0.716
O 0.641 0.938 0.655
O 0.559 0.956 0.140
O 0.487 0.781 0.824
O 0.699 0.601 0.876
O 0.564 0.217 0.095
O 0.608 0.214 0.363
O 0.102 0.381 0.216
O 0.572 0.601 0.596
O 0.257 0.452 0.689
O 0.968 0.044 0.443
O 0.067 0.372 0.945
O 0.412 0.180 0.623
O 0.024 0.702 0.649
K has 6 or 7 O at 2.57–3.14 Å; Cr has 4 O at 1.63–1.70 Å; Pd has 4 O at 1.97–2.03 Å.

The lowest states of the two searches for K2CrPd2O6, in the potential:
group  atoms  Å³/atom  meV/atom
P1        22    15.77       0.0
P21/m     22    16.35       1.0
P1        44    15.82       8.8
Cm        22    15.98       9.1
P-1       22    15.85      10.3
P21       22    15.77      11.3
P1        22    15.58      18.9
P1        44    16.96      30.6
P1        22    16.96      30.7
P1        22    16.73      35.0
P1        44    15.79      35.3
P1        44    15.74      35.6

The lowest of them:
P1; a 5.522, b 5.958, c 11.965, α 94.9, β 90.7, γ 117.6
K 0.456 0.393 0.006
K 0.454 0.296 0.679
K 0.152 0.734 0.223
K 0.793 0.005 0.788
Cr 0.836 0.098 0.153
Cr 0.127 0.692 0.877
Pd 0.472 0.353 0.317
Pd 0.183 0.760 0.480
Pd 0.911 0.216 0.488
Pd 0.657 0.705 0.512
O 0.787 0.465 0.434
O 0.173 0.690 0.012
O 0.282 0.465 0.437
O 0.233 0.505 0.809
O 0.693 0.814 0.194
O 0.798 0.582 0.843
O 0.836 0.081 0.018
O 0.030 0.977 0.553
O 0.665 0.260 0.196
O 0.296 0.986 0.840
O 0.165 0.260 0.203
O 0.556 0.976 0.554
K has 5 or 8 O at 2.53–3.18 Å; Cr has 4 O at 1.61–1.69 Å; Pd has 4 O at 1.96–2.10 Å.

The lowest states of the two searches for K4CrPd2O7, in the potential:
group  atoms  Å³/atom  meV/atom
P-1       28    16.69       0.0
P1        28    16.83       8.1
P1        28    16.90       9.0
P1        28    17.11      16.6
P-1       28    16.86      19.1
P-1       28    16.44      20.2
P-1       28    16.48      52.8
P1        28    16.63      58.0
P-1       28    16.63      59.1
P-1       28    16.52      59.4
Cc        28    16.68      60.5
P1        28    16.68      61.7

The lowest of them:
P-1; a 6.136, b 8.225, c 10.391, α 68.4, β 79.5, γ 74.2
K 2i 0.752 0.892 0.311
K 2i 0.613 0.739 0.666
K 2i 0.230 0.048 0.137
K 2i 0.191 0.486 0.807
Cr 2i 0.756 0.290 0.975
Pd 1b 0.000 0.000 0.500
Pd 1g 0.000 0.500 0.500
Pd 2i 0.343 0.678 0.482
O 2i 0.741 0.508 0.910
O 2i 0.775 0.222 0.145
O 2i 0.682 0.056 0.596
O 2i 0.993 0.192 0.904
O 2i 0.540 0.232 0.943
O 2i 0.011 0.730 0.538
O 2i 0.683 0.581 0.431
K has 4 to 7 O at 2.52–3.07 Å; Cr has 4 O at 1.64–1.66 Å; Pd has 4 O at 1.99–2.09 Å.

The lowest states of the two searches for K2Cr2PdO8, in the potential:
group  atoms  Å³/atom  meV/atom
P21/m     26    15.23       0.0
P21/m     26    15.22       0.0
C2/m      13    17.04       9.9
C2/m      13    17.05       9.9
Pm        26    15.70      11.8
P-1       13    15.98      13.7
P-1       13    15.98      13.7
C2/m      13    15.57      16.1
C2/m      13    15.56      16.1
C2/m      13    14.20      21.6
C2/m      13    14.21      21.6
P21/c     26    15.45      24.1

The lowest of them:
P21/m; a 7.678, b 6.206, c 9.133, α 90.0, β 114.5, γ 90.0
K 2e 0.984 0.750 0.748
K 2e 0.407 0.750 0.587
Cr 2e 0.241 0.750 0.172
Cr 2e 0.785 0.750 0.325
Pd 2b 0.500 0.500 0.000
O 4f 0.726 0.522 0.212
O 2e 0.675 0.750 0.443
O 2e 0.012 0.750 0.436
O 4f 0.295 0.536 0.284
O 2e 0.015 0.750 0.057
O 2e 0.372 0.750 0.050
K has 8 or 10 O at 2.70–3.16 Å; Cr has 4 O at 1.61–1.79 Å; Pd has 4 O at 1.99–2.00 Å.

The lowest states of the two searches for K2Cr2Pd2O9, in the potential:
group  atoms  Å³/atom  meV/atom
P1        15    14.34       0.0
P1        15    14.33       0.0
P1        15    16.55       8.8
P1        30    15.31      10.7
P1        30    14.36      12.4
P1        30    14.65      12.9
P1        15    15.03      14.2
P1        15    15.61      14.5
P1        30    16.65      15.0
Cm        15    16.16      15.1
Cm        15    16.36      15.4
P1        15    14.36      16.4

The lowest of them:
P1; a 5.335, b 5.912, c 7.785, α 100.4, β 90.1, γ 116.6
K 0.929 0.931 0.110
K 0.635 0.338 0.418
Cr 0.321 0.712 0.342
Cr 0.590 0.252 0.842
Pd 0.292 0.655 0.785
Pd 0.919 0.908 0.640
O 0.648 0.372 0.048
O 0.419 0.381 0.744
O 0.892 0.383 0.747
O 0.349 0.771 0.146
O 0.165 0.402 0.337
O 0.142 0.860 0.443
O 0.209 0.950 0.822
O 0.669 0.950 0.820
O 0.649 0.856 0.440
K has 8 or 10 O at 2.69–3.30 Å; Cr has 4 or 5 O at 1.61–2.00 Å, not counting any longer bonds; Pd has 4 O at 1.96–2.00 Å.

The lowest states of the two searches for K4CrPdO6, in the potential:
group  atoms  Å³/atom  meV/atom
P-1       48    17.95       0.0
P-1       48    17.90       0.0
P21/c     48    18.07       0.1
P-1       48    17.80       1.0
P1        48    17.82       2.2
P1        48    17.89       2.5
P-1       24    18.16       3.5
P-1       24    18.16       3.5
P-1       24    18.23       3.8
C2        24    16.83       7.4
P1        24    17.09       8.7
P-1       48    18.04       9.6

The lowest of them:
P-1; a 6.708, b 9.363, c 14.065, α 92.0, β 100.3, γ 96.7
K 2i 0.267 0.833 0.225
K 2i 0.842 0.061 0.224
K 2i 0.360 0.141 0.083
K 2i 0.240 0.984 0.549
K 2i 0.639 0.383 0.239
K 2i 0.094 0.434 0.133
K 2i 0.779 0.694 0.113
K 2i 0.723 0.445 0.567
Cr 2i 0.341 0.166 0.357
Cr 2i 0.822 0.686 0.363
Pd 2i 0.897 0.138 0.010
Pd 2i 0.348 0.612 0.993
O 2i 0.478 0.201 0.467
O 2i 0.439 0.452 0.080
O 2i 0.659 0.558 0.393
O 2i 0.491 0.107 0.286
O 2i 0.747 0.239 0.101
O 2i 0.845 0.964 0.639
O 2i 0.697 0.808 0.304
O 2i 0.951 0.954 0.084
O 2i 0.252 0.311 0.312
O 2i 0.959 0.613 0.291
O 2i 0.136 0.682 0.064
O 2i 0.023 0.241 0.539
K has 5 to 8 O at 2.45–3.12 Å; Cr has 4 O at 1.64–1.67 Å; Pd has 4 O at 2.02–2.07 Å.
